# A set of vacancies for S3: Ba3Ta4Ga13

Its self-consistent runs, the preliminary ones and those for corrections included. Energies and band edges depend on the cutoff and k-points, and different programs and functionals share no zero
| Program | Functional | Cutoff (eV) | Cell | Å³/atom | k-points | Energy (eV) | Pressure (GPa) | Largest force (eV/Å) |
| --- | --- | --- | --- | --- | --- | --- | --- | --- |
| Our DFT code | r2scan+rvv10 | 500 | Ba6Ta8Ga26 | 21.455 | 6 | −213836.16672 | −0.019 | 0.0472 |
| Our DFT code | r2scan+rvv10 | 500 | Ba6Ta8Ga26 | 21.443 | 24 | −213836.16536 | −0.001 | 0.0047 |
| Our DFT code | r2scan+rvv10 | 500 | Ba6Ta8Ga26 | 21.443 | 36 | −213836.18077 | −0.011 | 0.0274 |
| Our DFT code | r2scan+rvv10 | 500 | Ba11Ta16Ga52 | 21.715 | 7 | −421707.00656 | −0.536 | 0.0114 |
| Our DFT code | r2scan+rvv10 (spin) | 500 | Ba11Ta16Ga52 | 21.715 | 7 | −421707.00656 | −0.536 | 0.0114 |
| Our DFT code | r2scan+rvv10 | 500 | Ba11Ta16Ga52 | 21.715 | 7 | −421706.98116 | −0.625 | 0.0085 |
| Our DFT code | r2scan+rvv10 (spin) | 500 | Ba11Ta16Ga52 | 21.715 | 7 | −421706.98116 | −0.625 | 0.0085 |
| Our DFT code | r2scan+rvv10 | 500 | Ba11Ta16Ga52 | 21.715 | 7 | −421706.83913 | −0.448 | 0.0131 |
| Our DFT code | r2scan+rvv10 (spin) | 500 | Ba11Ta16Ga52 | 21.715 | 7 | −421706.83913 | −0.448 | 0.0131 |
| Our DFT code | r2scan+rvv10 | 500 | Ba6Ta8Ga26 | 21.443 | 116 | −213836.17528 | −0.002 | 0.0245 |
| Our DFT code | r2scan+rvv10 | 500 | Ba6Ta8Ga26 | 21.443 | 24 | −213836.16535 |  |  |
| Our DFT code | r2scan+rvv10 | 500 | Ba6Ta8Ga26 | 21.443 | 13 | −213836.15159 | 0.050 | 0.0522 |
| Our DFT code | r2scan+rvv10 | 500 | Ba11Ta16Ga52 | 21.715 | 58 | −421707.05736 | −0.583 | 0.0434 |
| Our DFT code | r2scan+rvv10 | 500 | Ba11Ta16Ga52 | 21.715 | 58 | −421707.03137 | −0.678 | 0.0541 |
| Our DFT code | r2scan+rvv10 | 500 | Ba12Ta16Ga52 | 21.443 | 7 | −427672.30580 | 0.035 | 0.0188 |
| Our DFT code | r2scan+rvv10 | 500 | Ba12Ta15Ga52 | 21.715 | 7 | −417730.47846 | −0.535 | 0.0148 |
| Our DFT code | r2scan+rvv10 (spin) | 500 | Ba12Ta15Ga52 | 21.715 | 7 | −417730.47846 | −0.535 | 0.0147 |
| Our DFT code | r2scan+rvv10 | 500 | Ba12Ta15Ga52 | 21.715 | 7 | −417730.08096 | −0.323 | 0.0146 |
| Our DFT code | r2scan+rvv10 (spin) | 500 | Ba12Ta15Ga52 | 21.715 | 7 | −417730.08096 | −0.323 | 0.0146 |
| Our DFT code | r2scan+rvv10 | 500 | Ba12Ta15Ga52 | 21.715 | 7 | −417729.16093 | −0.212 | 0.0179 |
| Our DFT code | r2scan+rvv10 (spin) | 500 | Ba12Ta15Ga52 | 21.715 | 7 | −417729.16093 | −0.212 | 0.0179 |
| Our DFT code | r2scan+rvv10 | 500 | Ba12Ta15Ga52 | 21.715 | 58 | −417730.51912 | −0.591 | 0.0592 |
| Our DFT code | r2scan+rvv10 | 500 | Ba12Ta16Ga52 | 21.443 | 7 | −427672.30671 | 0.038 | 0.0189 |
| Our DFT code | r2scan+rvv10 | 500 | Ba12Ta16Ga51 | 21.715 | 7 | −423882.82468 | −0.372 | 0.0177 |
| Our DFT code | r2scan+rvv10 (spin) | 500 | Ba12Ta16Ga51 | 21.715 | 7 | −423882.82468 | −0.372 | 0.0178 |
| Our DFT code | r2scan+rvv10 | 500 | Ba12Ta16Ga51 | 21.715 | 7 | −423882.47245 | 0.028 | 0.0112 |
| Our DFT code | r2scan+rvv10 (spin) | 500 | Ba12Ta16Ga51 | 21.715 | 7 | −423882.47245 | 0.028 | 0.0112 |
| Our DFT code | r2scan+rvv10 | 500 | Ba12Ta16Ga51 | 21.715 | 7 | −423882.15579 | −0.137 | 0.0124 |
| Our DFT code | r2scan+rvv10 (spin) | 500 | Ba12Ta16Ga51 | 21.715 | 7 | −423882.15579 | −0.137 | 0.0123 |
| Our DFT code | r2scan+rvv10 | 500 | Ba12Ta16Ga51 | 21.715 | 58 | −423882.86899 | −0.428 | 0.0463 |
| Our DFT code | r2scan+rvv10 | 500 | Ba12Ta16Ga52 | 21.443 | 7 | −427672.30637 | 0.036 | 0.0147 |
